# A search under pressure: CaCu5P4O16

DFT here is VASP in r²SCAN+rVV10.

S564 at 14 GPa, as DFT relaxed it:
P-1; a 4.657, b 7.157, c 7.250, α 90.6, β 91.0, γ 91.6
Ca 1h 0.500 0.500 0.500
Cu 2i 0.946 0.578 0.838
Cu 2i 0.522 0.070 0.333
Cu 1a 0.000 0.000 0.000
P 2i 0.963 0.773 0.437
P 2i 0.455 0.739 0.044
O 2i 0.900 0.583 0.343
O 2i 0.655 0.080 0.868
O 2i 0.210 0.238 0.383
O 2i 0.863 0.933 0.319
O 2i 0.293 0.724 0.859
O 2i 0.606 0.426 0.832
O 2i 0.286 0.785 0.477
O 2i 0.219 0.244 0.992
Ca has 8 O at 2.27–2.51 Å; Cu has 4 or 5 O at 1.89–2.21 Å; P has 4 O at 1.51–1.55 Å.

VASP's OSZICAR for S564 at 14 GPa, and the stress from its OUTCAR, to which the script adds a correction for the finite basis (the Pulay stress):
       N       E                     dE             d eps       ncg     rms          rms(c)
DAV:   1     0.279320153890E+04    0.27932E+04   -0.10010E+05 11584   0.189E+03
DAV:   2     0.961363770311E+02   -0.26971E+04   -0.25102E+04 13536   0.878E+02
DAV:   3    -0.303904686078E+03   -0.40004E+03   -0.38513E+03 18512   0.306E+02
DAV:   4    -0.328405822102E+03   -0.24501E+02   -0.23930E+02 18536   0.931E+01
DAV:   5    -0.329740026841E+03   -0.13342E+01   -0.13144E+01 19184   0.192E+01
DAV:   6    -0.329826189007E+03   -0.86162E-01   -0.85393E-01 18472   0.519E+00    0.422E+01
DAV:   7    -0.247341223610E+03    0.82485E+02   -0.79986E+01 17160   0.593E+01    0.453E+01
DAV:   8    -0.243793747227E+03    0.35475E+01   -0.14697E+01 19824   0.220E+01    0.365E+01
DAV:   9    -0.241310968385E+03    0.24828E+01   -0.87930E+00 17728   0.184E+01    0.180E+01
DAV:  10    -0.241403967186E+03   -0.92999E-01   -0.32042E+00 20984   0.120E+01    0.733E+00
DAV:  11    -0.241418624450E+03   -0.14657E-01   -0.66905E-01 14120   0.831E+00    0.271E+00
DAV:  12    -0.241397162634E+03    0.21462E-01   -0.26969E-01 18176   0.338E+00    0.149E+00
DAV:  13    -0.241401636612E+03   -0.44740E-02   -0.20549E-02 16592   0.115E+00    0.776E-01
DAV:  14    -0.241404429703E+03   -0.27931E-02   -0.60069E-03 16424   0.514E-01    0.500E-01
DAV:  15    -0.241404851970E+03   -0.42227E-03   -0.13738E-03 17496   0.359E-01    0.299E-01
DAV:  16    -0.241405227104E+03   -0.37513E-03   -0.81197E-04 18336   0.196E-01    0.788E-02
DAV:  17    -0.241405215447E+03    0.11657E-04   -0.13131E-04 15712   0.961E-02    0.408E-02
DAV:  18    -0.241405215621E+03   -0.17445E-06   -0.48721E-05 13944   0.461E-02
   1 F= -.24140522E+03 E0= -.24140522E+03  d E =-.555995E-31  mag=     5.0000
  in kB     133.40547   133.28956   132.95983     0.08354     0.19573     0.03466
  external pressure =      133.22 kB  Pullay stress =        0.00 kB

S20 at 14 GPa, as DFT relaxed it:
P1; a 4.641, b 5.027, c 11.744, α 100.0, β 90.1, γ 110.4
Ca 0.863 0.619 0.185
Cu 0.210 0.209 0.344
Cu 0.964 0.635 0.508
Cu 0.704 0.055 0.667
Cu 0.524 0.847 0.995
Cu 0.229 0.131 0.833
P 0.178 0.219 0.099
P 0.352 0.428 0.618
P 0.574 0.818 0.391
P 0.895 0.556 0.877
O 0.175 0.373 0.499
O 0.332 0.542 0.140
O 0.764 0.023 0.317
O 0.245 0.821 0.395
O 0.590 0.517 0.344
O 0.781 0.622 0.997
O 0.165 0.179 0.678
O 0.664 0.397 0.596
O 0.731 0.884 0.514
O 0.248 0.055 0.188
O 0.218 0.541 0.893
O 0.833 0.163 0.088
O 0.354 0.716 0.681
O 0.684 0.248 0.819
O 0.880 0.776 0.807
O 0.296 0.098 0.987
Ca has 7 O at 2.24–2.51 Å; Cu has 4 or 5 O at 1.88–2.19 Å; P has 4 O at 1.51–1.55 Å.

VASP's OSZICAR for S20 at 14 GPa, and the stress from its OUTCAR, to which the script adds a correction for the finite basis (the Pulay stress):
       N       E                     dE             d eps       ncg     rms          rms(c)
DAV:   1     0.278996386033E+04    0.27900E+04   -0.98947E+04 12728   0.187E+03
DAV:   2     0.988311075627E+02   -0.26911E+04   -0.25065E+04 15592   0.870E+02
DAV:   3    -0.303767380641E+03   -0.40260E+03   -0.38858E+03 20984   0.303E+02
DAV:   4    -0.328673167735E+03   -0.24906E+02   -0.24314E+02 20864   0.941E+01
DAV:   5    -0.330077821152E+03   -0.14047E+01   -0.13836E+01 21784   0.194E+01
DAV:   6    -0.330168217284E+03   -0.90396E-01   -0.89655E-01 20760   0.535E+00    0.441E+01
DAV:   7    -0.249678732184E+03    0.80489E+02   -0.81516E+01 19824   0.663E+01    0.571E+01
DAV:   8    -0.245110702463E+03    0.45680E+01   -0.16774E+01 18128   0.385E+01    0.422E+01
DAV:   9    -0.243142946982E+03    0.19678E+01   -0.69515E+00 18752   0.287E+01    0.370E+01
DAV:  10    -0.241583836154E+03    0.15591E+01   -0.90121E+00 19832   0.272E+01    0.279E+01
DAV:  11    -0.241622976622E+03   -0.39140E-01   -0.64726E+00 21008   0.166E+01    0.183E+01
DAV:  12    -0.241609007062E+03    0.13970E-01   -0.15950E+00 17992   0.123E+01    0.100E+01
DAV:  13    -0.241528470078E+03    0.80537E-01   -0.61856E-01 20136   0.112E+01    0.594E+00
DAV:  14    -0.241493438308E+03    0.35032E-01   -0.35009E-01 17984   0.909E+00    0.352E+00
DAV:  15    -0.241507924686E+03   -0.14486E-01   -0.28611E-01 22072   0.485E+00    0.275E+00
DAV:  16    -0.241518783204E+03   -0.10859E-01   -0.57750E-02 20840   0.373E+00    0.188E+00
DAV:  17    -0.241519486672E+03   -0.70347E-03   -0.68791E-02 15832   0.228E+00    0.112E+00
DAV:  18    -0.241514923792E+03    0.45629E-02   -0.65658E-03 18080   0.142E+00    0.785E-01
DAV:  19    -0.241511886460E+03    0.30373E-02   -0.62966E-03 21792   0.112E+00    0.479E-01
DAV:  20    -0.241511225249E+03    0.66121E-03   -0.43083E-03 21712   0.670E-01    0.384E-01
DAV:  21    -0.241510778719E+03    0.44653E-03   -0.61229E-04 21704   0.440E-01    0.299E-01
DAV:  22    -0.241510423742E+03    0.35498E-03   -0.70423E-04 22328   0.618E-01    0.135E-01
DAV:  23    -0.241510448286E+03   -0.24544E-04   -0.81129E-04 23040   0.267E-01    0.608E-02
DAV:  24    -0.241510454340E+03   -0.60535E-05   -0.14664E-04 15464   0.943E-02    0.454E-02
DAV:  25    -0.241510455866E+03   -0.15262E-05   -0.15533E-05 11008   0.846E-02
   1 F= -.24151046E+03 E0= -.24151046E+03  d E =-.183926E-18  mag=     4.9988
  in kB     134.51225   134.08122   134.14797    -0.14679    -0.16571     0.30862
  external pressure =      134.25 kB  Pullay stress =        0.00 kB

P1 at 14 GPa, as DFT relaxed it:
P1; a 4.764, b 4.962, c 11.531, α 85.2, β 89.2, γ 67.8
Ca 0.822 0.233 0.183
Cu 0.232 0.648 0.834
Cu 0.729 0.685 0.665
Cu 0.993 0.068 0.511
Cu 0.238 0.490 0.348
Cu 0.503 0.971 0.992
P 0.885 0.241 0.876
P 0.611 0.814 0.394
P 0.375 0.303 0.617
P 0.144 0.604 0.100
O 0.770 0.823 0.509
O 0.678 0.544 0.819
O 0.177 0.575 0.677
O 0.680 0.333 0.594
O 0.378 0.029 0.684
O 0.273 0.720 0.993
O 0.795 0.540 0.335
O 0.301 0.803 0.424
O 0.221 0.312 0.499
O 0.885 0.001 0.804
O 0.802 0.685 0.089
O 0.198 0.257 0.892
O 0.579 0.094 0.322
O 0.284 0.276 0.128
O 0.214 0.742 0.206
O 0.752 0.202 0.994
Ca has 7 O at 2.18–2.58 Å; Cu has 4 or 5 O at 1.88–2.24 Å; P has 4 O at 1.50–1.55 Å.

VASP's OSZICAR for P1 at 14 GPa, and the stress from its OUTCAR, to which the script adds a correction for the finite basis (the Pulay stress):
       N       E                     dE             d eps       ncg     rms          rms(c)
DAV:   1     0.279322413774E+04    0.27932E+04   -0.98941E+04 12720   0.187E+03
DAV:   2     0.100514651909E+03   -0.26927E+04   -0.25069E+04 15536   0.872E+02
DAV:   3    -0.303534186583E+03   -0.40405E+03   -0.39013E+03 20900   0.304E+02
DAV:   4    -0.328764907781E+03   -0.25231E+02   -0.24620E+02 20904   0.948E+01
DAV:   5    -0.330205620628E+03   -0.14407E+01   -0.14187E+01 21832   0.197E+01
DAV:   6    -0.330298052343E+03   -0.92432E-01   -0.91642E-01 20704   0.542E+00    0.441E+01
DAV:   7    -0.249941720099E+03    0.80356E+02   -0.84402E+01 20000   0.673E+01    0.582E+01
DAV:   8    -0.245244347216E+03    0.46974E+01   -0.25969E+01 17696   0.384E+01    0.410E+01
DAV:   9    -0.243050205822E+03    0.21941E+01   -0.87712E+00 18664   0.312E+01    0.373E+01
DAV:  10    -0.241663687078E+03    0.13865E+01   -0.12275E+01 19552   0.264E+01    0.299E+01
DAV:  11    -0.241823331194E+03   -0.15964E+00   -0.71110E+00 21528   0.222E+01    0.202E+01
DAV:  12    -0.241815224902E+03    0.81063E-02   -0.26472E+00 18504   0.132E+01    0.131E+01
DAV:  13    -0.241445710720E+03    0.36951E+00   -0.93582E-01 16464   0.151E+01    0.708E+00
DAV:  14    -0.241403470164E+03    0.42241E-01   -0.65627E-01 21816   0.818E+00    0.451E+00
DAV:  15    -0.241363510668E+03    0.39959E-01   -0.18277E-01 17632   0.758E+00    0.269E+00
DAV:  16    -0.241357739387E+03    0.57713E-02   -0.16822E-01 22608   0.411E+00    0.191E+00
DAV:  17    -0.241364566052E+03   -0.68267E-02   -0.43634E-02 22976   0.327E+00    0.114E+00
DAV:  18    -0.241360307589E+03    0.42585E-02   -0.53833E-02 15592   0.293E+00    0.731E-01
DAV:  19    -0.241360056986E+03    0.25060E-03   -0.10923E-02 20464   0.976E-01    0.619E-01
DAV:  20    -0.241359921098E+03    0.13589E-03   -0.21560E-03 19400   0.362E-01    0.458E-01
DAV:  21    -0.241359255468E+03    0.66563E-03   -0.23555E-03 19104   0.682E-01    0.354E-01
DAV:  22    -0.241359370307E+03   -0.11484E-03   -0.20418E-03 23096   0.496E-01    0.239E-01
DAV:  23    -0.241359480305E+03   -0.11000E-03   -0.69600E-04 22856   0.219E-01    0.148E-01
DAV:  24    -0.241359442770E+03    0.37535E-04   -0.19226E-04 17448   0.154E-01    0.107E-01
DAV:  25    -0.241359407204E+03    0.35566E-04   -0.89240E-05 18648   0.105E-01    0.923E-02
DAV:  26    -0.241359352500E+03    0.54704E-04   -0.12326E-05 12032   0.113E-01    0.649E-02
DAV:  27    -0.241359287644E+03    0.64856E-04   -0.50302E-05 15832   0.164E-01    0.367E-02
DAV:  28    -0.241359273568E+03    0.14076E-04   -0.10864E-04 21112   0.903E-02    0.256E-02
DAV:  29    -0.241359274352E+03   -0.78383E-06   -0.21505E-05 10592   0.354E-02
   1 F= -.24135927E+03 E0= -.24135927E+03  d E =-.211141E-19  mag=     5.0014
  in kB     134.01375   134.83252   134.90812    -0.24836    -0.10155     0.01730
  external pressure =      134.58 kB  Pullay stress =        0.00 kB

Cu3P2O8 at 14 GPa, as DFT relaxed it:
P21/c; a 5.023, b 11.034, c 4.769, α 90.0, β 111.3, γ 90.0
Cu 4e 0.352 0.163 0.730
Cu 2a 0.000 0.500 0.500
P 4e 0.745 0.117 0.384
O 4e 0.238 0.496 0.273
O 4e 0.464 0.177 0.182
O 4e 0.717 0.411 0.186
O 4e 0.001 0.310 0.893
Cu has 4 or 5 O at 1.88–2.08 Å; P has 4 O at 1.50–1.55 Å.

VASP's OSZICAR for Cu3P2O8 at 14 GPa, and the stress from its OUTCAR, to which the script adds a correction for the finite basis (the Pulay stress):
       N       E                     dE             d eps       ncg     rms          rms(c)
DAV:   1     0.264295414787E+04    0.26430E+04   -0.10370E+05 13104   0.190E+03
DAV:   2     0.661168599372E+02   -0.25768E+04   -0.23775E+04 15310   0.873E+02
DAV:   3    -0.300838648245E+03   -0.36696E+03   -0.35456E+03 20768   0.300E+02
DAV:   4    -0.318271418230E+03   -0.17433E+02   -0.17028E+02 19896   0.727E+01
DAV:   5    -0.319160644854E+03   -0.88923E+00   -0.87796E+00 21496   0.164E+01
DAV:   6    -0.319203895471E+03   -0.43251E-01   -0.42929E-01 19432   0.365E+00    0.422E+01
DAV:   7    -0.239324497330E+03    0.79879E+02   -0.83860E+01 20608   0.636E+01    0.478E+01
DAV:   8    -0.237279616555E+03    0.20449E+01   -0.11043E+01 21280   0.176E+01    0.400E+01
DAV:   9    -0.234487215651E+03    0.27924E+01   -0.74897E+00 19408   0.180E+01    0.217E+01
DAV:  10    -0.234214203828E+03    0.27301E+00   -0.33173E+00 21688   0.121E+01    0.105E+01
DAV:  11    -0.234316867033E+03   -0.10266E+00   -0.64008E-01 16656   0.502E+00    0.232E+00
DAV:  12    -0.234287546720E+03    0.29320E-01   -0.13172E-01 17616   0.339E+00    0.138E+00
DAV:  13    -0.234288862337E+03   -0.13156E-02   -0.51119E-02 20040   0.138E+00    0.996E-01
DAV:  14    -0.234290769515E+03   -0.19072E-02   -0.42782E-03 18832   0.473E-01    0.424E-01
DAV:  15    -0.234290956365E+03   -0.18685E-03   -0.19802E-03 17688   0.486E-01    0.190E-01
DAV:  16    -0.234291231735E+03   -0.27537E-03   -0.74215E-04 21712   0.196E-01    0.866E-02
DAV:  17    -0.234291253605E+03   -0.21870E-04   -0.67281E-05 15600   0.730E-02    0.448E-02
DAV:  18    -0.234291267647E+03   -0.14041E-04   -0.70029E-05 17600   0.641E-02    0.210E-02
DAV:  19    -0.234291269017E+03   -0.13705E-05   -0.60947E-06  8688   0.215E-02
   1 F= -.23429127E+03 E0= -.23429127E+03  d E =-.811480E-27  mag=     6.0000
  in kB     133.02873   134.01507   132.68707     0.00000     0.00000     0.47439
  external pressure =      133.24 kB  Pullay stress =        0.00 kB

Ca3P2O8 at 14 GPa, as DFT relaxed it:
R-3m; a 5.031, b 5.031, c 18.182, α 90.0, β 90.0, γ 120.0
Ca 3a 0.000 0.000 0.000
Ca 6c 0.000 0.000 0.798
P 6c 0.667 0.333 0.928
O 18h 0.995 0.498 0.768
O 6c 0.000 0.000 0.678
Ca has 6 or 10 O at 2.18–2.57 Å; P has 4 O at 1.51–1.52 Å.

VASP's OSZICAR for Ca3P2O8 at 14 GPa, and the stress from its OUTCAR, to which the script adds a correction for the finite basis (the Pulay stress):
       N       E                     dE             d eps       ncg     rms          rms(c)
DAV:   1    -0.139851807560E+03   -0.13985E+03   -0.25610E+00  7400   0.165E+01    0.168E+00
DAV:   2    -0.139857068235E+03   -0.52607E-02   -0.21684E-01  8704   0.394E+00    0.162E+00
DAV:   3    -0.139856440862E+03    0.62737E-03   -0.20724E-02  9472   0.116E+00    0.149E+00
DAV:   4    -0.139855510198E+03    0.93066E-03   -0.27798E-03  8224   0.528E-01    0.237E-01
DAV:   5    -0.139855186466E+03    0.32373E-03   -0.17574E-03  9208   0.312E-01    0.138E-01
DAV:   6    -0.139855237954E+03   -0.51488E-04   -0.29415E-04  7544   0.128E-01    0.671E-02
DAV:   7    -0.139855248531E+03   -0.10577E-04   -0.10482E-05  6200   0.422E-02    0.412E-02
DAV:   8    -0.139855272435E+03   -0.23903E-04   -0.48127E-06  4760   0.227E-02    0.268E-02
DAV:   9    -0.139855269260E+03    0.31746E-05   -0.15548E-06  4312   0.189E-02
   1 F= -.13985527E+03 E0= -.13985527E+03  d E =-.767275E-23
  in kB     137.60188   137.60188   137.65677     0.00000    -0.00000    -0.00000
  external pressure =      137.62 kB  Pullay stress =        0.00 kB
